# Phonons of CrCl3 in DFT: Cr2SnCl10

Calculated with VASP (r²SCAN+rVV10) and phonopy.

## The displacements

| Run | Atom | Displacement (Å) | Energy above the undisplaced cell (meV) | Restoring force over displacement (eV/Å²) | Electronic steps |
| --- | --- | --- | --- | --- | --- |
| 1 | Cl 1 | −0.0166 −0.0032 −0.0107 | 1.74 | 8.738 | 22 |
| 2 | Cl 1 | −0.0111 0.0128 0.0107 | 1.81 | 8.147 | 22 |
| 3 | Cl 1 | 0.0055 0.0160 −0.0107 | 0.72 | 2.846 | 22 |
| 4 | Cr 43 | −0.0166 −0.0032 −0.0107 | 2.95 | 14.337 | 20 |
| 5 | Cl 1 | 0.0166 0.0032 0.0107 | 1.86 | 8.137 | 20 |
| 6 | Cl 1 | 0.0111 −0.0128 −0.0107 | 1.80 | 8.767 | 22 |
| 7 | Cl 1 | −0.0055 −0.0160 0.0107 | 0.65 | 2.859 | 22 |
| 8 | Cr 43 | 0.0166 0.0032 0.0107 | 3.01 | 14.346 | 22 |

## The run that the report quotes

```
DAV:  16    -0.560381583281E+03   -0.58694E-04   -0.49494E-04 18288   0.158E-01    0.952E-02
DAV:  17    -0.560381687415E+03   -0.10413E-03   -0.28665E-04 16992   0.177E-01    0.506E-02
DAV:  18    -0.560381703423E+03   -0.16008E-04   -0.50452E-05 16856   0.334E-02    0.279E-02
DAV:  19    -0.560381673568E+03    0.29854E-04   -0.19218E-06  8648   0.197E-02    0.170E-02
DAV:  20    -0.560381669687E+03    0.38812E-05   -0.34065E-06  8432   0.202E-02    0.661E-03
DAV:  21    -0.560381673494E+03   -0.38069E-05   -0.32518E-06  7656   0.140E-02    0.233E-03
DAV:  22    -0.560381674483E+03   -0.98876E-06   -0.15023E-06  6928   0.169E-02
   1 F= -.56038167E+03 E0= -.56038167E+03  d E =-.101518E-53  mag=    42.0001
```

```
  FREE ENERGIE OF THE ION-ELECTRON SYSTEM (eV)
  ---------------------------------------------------
  free  energy   TOTEN  =      -560.38167448 eV

  energy  without entropy=     -560.38167448  energy(sigma->0) =     -560.38167448
 POSITION                                       TOTAL-FORCE (eV/Angst)
 -----------------------------------------------------------------------------------
     -7.00763      8.49850      1.33250         0.075503      0.008810      0.065559
     -4.02806      6.77824     -4.41110        -0.001133     -0.004555     -0.000041
     -7.00763     11.93902     -4.41110        -0.002126     -0.003927      0.001186
      1.93109      6.77824     -4.41110        -0.003652     -0.003711     -0.001448
     -4.02806      3.33773      1.33250        -0.003610     -0.003337     -0.000467
     -7.00763      1.61747     -4.41110        -0.005431     -0.002535     -0.000251
     -9.98721      6.77824     -4.41110        -0.004635     -0.002897     -0.001458
     -1.92502      3.34124     -1.33250         0.000370     -0.003162     -0.000577
     -4.90459      8.50201     -1.33250        -0.000786     -0.004379      0.000788
     -1.92502      6.78175     -7.07610         0.000911     -0.005614      0.000850
     -7.88417      6.78175     -7.07610         0.001642     -0.003293      0.000936
     -1.92502     13.66278     -1.33250         0.000852     -0.004954      0.000751
     -7.88417      3.34124     -1.33250         0.001531     -0.003643      0.000809
    -10.86374      8.50201     -1.33250         0.070956     -0.009680      0.059589
     -1.05455      5.26005     -4.41110        -0.001399      0.003538      0.001930
     -4.03413     10.42083     -4.41110         0.000391      0.004865     -0.000577
     -9.99328      6.98031      1.33250         0.018742      0.012892      0.006993
     -9.99328      0.09928     -4.41110        -0.003112      0.003893     -0.001239
     -4.03413      6.98031      1.33250        -0.005082      0.003431     -0.000144
     -7.01370      5.26005     -4.41110        -0.001866      0.003440      0.000472
     -9.99328     10.42083     -4.41110        -0.003303      0.002519     -0.001184
     -8.06219      3.43701     -7.07610        -0.005257      0.001886      0.001045
     -2.10304     10.31805     -1.33250        -0.004481     -0.000186     -0.000750
     -2.10304     -0.00350     -1.33250        -0.004382      0.000829      0.000986
     -5.08262      8.59779     -7.07610        -0.003627      0.000637      0.001029
    -11.04176      5.15727     -1.33250        -0.004403     -0.003862      0.001488
     -5.08262      5.15727     -1.33250        -0.004888      0.003689      0.002459
     -8.06219     10.31805     -1.33250         0.015202      0.009957      0.004172
     -1.93109      6.98382     -1.33250         0.002373      0.002747      0.000164
     -4.91066     12.14459     -1.33250         0.001257      0.003915      0.000650
     -4.91066      1.82305     -1.33250         0.001993      0.004144     -0.000608
     -7.89024     10.42434     -7.07610         0.004548      0.002564      0.000116
    -13.84938      6.98382     -1.33250        -0.002221      0.003660      0.000606
     -7.89024      6.98382     -1.33250         0.017385      0.014147      0.019872
     -4.91066      5.26356     -7.07610         0.003594      0.002528      0.002584
     -3.85611      3.44402     -4.41110         0.015554      0.005916      0.013808
     -6.83568      8.60479     -4.41110         0.004167      0.000350     -0.000039
     -9.81525     13.76557     -4.41110         0.003598     -0.005393      0.001179
     -0.87653      8.60479     -4.41110         0.003985      0.000158     -0.001233
     -6.83568      5.16428      1.33250         0.003248      0.002420     -0.000239
     -9.81525      3.44402     -4.41110         0.003805     -0.000036      0.001045
     -3.85611     10.32505      1.33250         0.004681     -0.002237     -0.000836
     -8.92211      8.60449      0.01361        -0.245235     -0.043992     -0.144397
     -5.95915      6.88103     -5.74066        -0.000340      0.000080     -0.003857
     -8.93872     12.04181     -5.74066        -0.002524      0.003726     -0.000056
     -0.00000      6.88103     -5.74066         0.001776      0.002415     -0.000243
     -5.95915      3.44052      0.00294        -0.000815     -0.005537     -0.004270
     -8.93872      1.72026     -5.74066         0.008314     -0.002691      0.001167
     -2.97957      8.60129      0.00294         0.007356      0.002965     -0.001756
     -8.93872      5.16077     -5.74654        -0.001888     -0.001347      0.002832
     -2.97957     12.04181     -0.00294         0.000223      0.003127      0.000743
     -2.97957      1.72026     -0.00294         0.003675      0.000839      0.000912
     -5.95915     10.32155     -5.74654        -0.001258      0.001610      0.002566
    -11.91830      6.88103     -0.00294         0.024899      0.023818     -0.016309
     -5.95915      6.88103     -0.00294         0.017036     -0.025986     -0.018242
     -2.97957      5.16077     -5.74654        -0.002110      0.005441      0.000936
 -----------------------------------------------------------------------------------
    total drift:                               -0.000343      0.000569      0.003655
```

## Frequencies at the wave vectors that the supercell holds, in THz

(−0.143, 0.286, 0.429): 1.75 2.07 2.96 3.13 3.70 4.19 4.23 4.49 4.82 5.46 5.84 6.28 7.27 7.53 7.65 7.95 8.81 8.86 8.92 9.43 10.05 10.59 10.76 11.00
